# Molecular dynamics: survival, melting and thermal motion: MnSnOF6, polymorph S24

The nominal charges in MnSnOF6 are Mn +4, Sn +4, O -2 and F -1.

Heating polymorph S24 at 20 K/ps and zero pressure in the learned potential (288 atoms, classical nuclei, and no surface, so a crystal superheats); ± is the standard error over runs, or half the step between readings if larger
run   mean order stays under 0.25 (K)  all atoms flow (K)  run ended (K)
1     1760                             1760                2000, flowing
2     1760                             1760                2000, flowing
3     1720                             1840                2040, flowing
mean  1747 ± 20                        1787 ± 27

The melt less the crystal, both at 1280 K; ± is from five blocks of 8 ps in all, doubled for their correlation, and leaves out slower swings of the melt, which may not have settled in so short a run
enthalpy, the heat of melting (meV/atom)  84 ± 12
change of volume (Å³/atom)                3.73 ± 0.26

A slab of the crystal beside its melt, which began as a third of the box, 40 ps at each temperature after 4 ps of settling; the rise is between the run's first and last 6 ps, so it misses what melted sooner and can be small where the slab has gone; ± is from the enthalpy's scatter, allowing for its correlation; only growth shows that a run is below the melting point, since a slab can stand this long above it
T (K)  enthalpy's rise (% of the heat of melting)  slab's atoms still in place, steadiest element (%)  melt on the lattice (%)
1030   -11 ± 6                                     92                                                  2 to 3
1160   -19 ± 6                                     78                                                  4 to 5
1290   -5 ± 7                                      78                                                  4 to 4
1420   -13 ± 7                                     75                                                  3 to 5
1550   30 ± 7                                      12                                                  4 to 6
1670   43 ± 8                                      6                                                   6 to 5

Fixed temperatures, 50 ps each; ± is from five blocks; the enthalpy is from the crystal at rest; order is 1 at rest, and falls to 0 in a liquid but also where whole layers slide or groups turn; moves are over the last 40 ps, after settling; relaxed is the last frame at 0 K against the start
T set (K)  found (K)  enthalpy (meV/atom)  V (Å³/atom)     mean order  elements' order  atoms beyond 2 Å, 6 Å (%)  relaxed (meV/atom)
300        297        77.3 ± 0.6           16.208 ± 0.014  0.91        0.83 to 0.97     0, 0                       0.0
575        571        148.4 ± 1.2          16.260 ± 0.013  0.87        0.79 to 0.96     0, 0                       0.0
850        840        226.9 ± 0.7          16.438 ± 0.045  0.65        0.52 to 0.92     16, 0                      6.7
1150       1172       316.6 ± 2.8          16.594 ± 0.057  0.60        0.47 to 0.90     30, 0                      7.9
1425       1427       396.0 ± 5.9          16.880 ± 0.043  0.54        0.45 to 0.84     45, 1                      11.7

Straight lines through the runs set at 300 and 575 K, against the temperatures found
volume expansion (10⁻⁶/K)  12 ± 4
heat capacity (k/atom)     3.01 ± 0.06

Motion with no defects put in: the thermal factor B at 300 K, which is 8π² times an atom's variance along one direction, among those that kept to one site; and the moves from start to end of 40 ps at 1425 K; D is an upper limit where under two atoms went 6 Å
element  B (Å²)                  atoms in B  atoms beyond 2 Å  beyond 6 Å  D (cm²/s)
O        under four kept a site  0           10 of 32          4           4.21e-6 ± 1.28e-6
F        1.91 ± 0.04             192         121 of 192        0           at most 3.69e-6 ± 2.55e-7
Mn       1.01 ± 0.02             32          0 of 32           0           not resolved
Sn       0.89 ± 0.02             32          0 of 32           0           not resolved

Configurations for which the potential warned that its answers are less reliable, which the errors here leave out
in                        share (%)
the runs beside the melt  20

Wall time and hardware
Molecular dynamics (heating, beside the melt, fixed temperatures, with vacancies) in the learned potential, 288 to 864 atoms, 751789 configurations: 1822 s on one NVIDIA H100 shared with up to 1 other run
